# Self-consistent phonons for S5: In2Ni3Si3

Its self-consistent runs, the preliminary ones and those for corrections included. Energies and band edges depend on the program, functional, cutoff and k-points
| Program | Functional | Cutoff (eV) | Cell | Å³/atom | k-points | Energy (eV) | Pressure (GPa) | Largest force (eV/Å) |
| --- | --- | --- | --- | --- | --- | --- | --- | --- |
| Our DFT code | r2scan+rvv10 | 500 | Ni6In4Si6 | 15.045 | 16 | −61341.97113 | −0.067 | 0.1114 |
| Our DFT code | r2scan+rvv10 | 500 | Ni6In4Si6 | 14.980 | 51 | −61341.96016 | 0.003 | 0.0047 |
| Our DFT code | r2scan+rvv10 | 500 | Ni6In4Si6 | 14.980 | 136 | −61341.96855 | 0.027 | 0.0260 |
| Our DFT code | r2scan+rvv10 | 500 | Ni6In4Si6 | 14.980 | 72 | −61341.96595 | 0.058 | 0.0293 |
| Our DFT code | r2scan+rvv10 | 500 | Ni36In24Si36 | 15.217 | 12 | −368047.42657 | −0.348 | 2.5532 |
| Our DFT code | r2scan+rvv10 | 500 | Ni36In24Si36 | 15.217 | 12 | −368047.89900 | −0.052 | 2.1849 |
| Our DFT code | r2scan+rvv10 | 500 | Ni36In24Si36 | 15.217 | 12 | −368047.49859 | −0.278 | 2.5870 |
| Our DFT code | r2scan+rvv10 | 500 | Ni36In24Si36 | 15.217 | 12 | −368047.67021 | −0.202 | 2.6239 |
| Our DFT code | r2scan+rvv10 | 500 | Ni36In24Si36 | 15.217 | 12 | −368048.21176 | −0.209 | 1.8374 |
| Our DFT code | r2scan+rvv10 | 500 | Ni36In24Si36 | 15.217 | 12 | −368047.51879 | −0.361 | 2.4611 |
| Our DFT code | r2scan+rvv10 | 500 | Ni36In24Si36 | 15.217 | 12 | −368047.34882 | −0.435 | 2.4420 |
| Our DFT code | r2scan+rvv10 | 500 | Ni36In24Si36 | 15.217 | 12 | −368047.52301 | −0.148 | 2.0308 |
| Our DFT code | r2scan+rvv10 | 500 | Ni36In24Si36 | 15.217 | 12 | −368047.19814 | 0.137 | 1.9734 |
| Our DFT code | r2scan+rvv10 | 500 | Ni36In24Si36 | 15.217 | 12 | −368047.14179 | 0.019 | 2.0513 |
| Our DFT code | r2scan+rvv10 | 500 | Ni36In24Si36 | 15.217 | 12 | −368047.09694 | 0.347 | 2.1367 |
| Our DFT code | r2scan+rvv10 | 500 | Ni36In24Si36 | 15.217 | 12 | −368047.70806 | −0.221 | 1.8774 |
| Our DFT code | r2scan+rvv10 | 500 | Ni36In24Si36 | 15.217 | 12 | −368047.38264 | −0.233 | 2.1006 |
| Our DFT code | r2scan+rvv10 | 500 | Ni36In24Si36 | 15.217 | 12 | −368048.08535 | −0.459 | 2.4483 |
